# A search for the easiest sulfiding for S1: EuAs3W3O18

Its self-consistent runs, the preliminary ones and those for corrections included. Energies and band edges depend on the cutoff and k-points, and different programs and functionals share no zero
| Program | Functional | Cutoff (eV) | Cell | Å³/atom | k-points | Energy (eV) | Pressure (GPa) | Largest force (eV/Å) |
| --- | --- | --- | --- | --- | --- | --- | --- | --- |
| VASP | r2scan+rvv10 (spin) | 500 | As8O20 | 12.287 | 9 | −264.60249 |  | 0.0824 |
| VASP | r2scan+rvv10 | 600 | As8O20 | 12.138 | 6 | −264.63258 | −0.054 | 0.0322 |
| VASP | r2scan+rvv10 | 600 | As8O20 | 12.138 | 18 | −264.64078 | −0.042 | 0.0330 |
| VASP | r2scan+rvv10 (spin) | 500 | W8O24 | 13.453 | 10 | −637.95511 |  | 0.4422 |
| VASP | r2scan+rvv10 | 600 | W8O24 | 12.775 | 6 | −638.16603 | −0.126 | 0.0266 |
| VASP | r2scan+rvv10 | 600 | W8O24 | 12.775 | 26 | −638.22359 | −0.136 | 0.0667 |
| VASP | r2scan+rvv10 (spin) | 500 | Eu2As2O8 | 12.292 | 8 | −181.08066 |  | 0.1109 |
| VASP | r2scan+rvv10 (spin) | 600 | Eu2As2O8 | 12.089 | 8 | −181.11244 | 0.037 | 0.0014 |
| VASP | r2scan+rvv10 (spin) | 600 | Eu2As2O8 | 12.089 | 36 | −181.11246 | −0.032 | 0.0011 |
| VASP | r2scan+rvv10 (spin) | 500 | Eu2As2O8 | 12.089 | 14 | −181.10155 |  | 0.0090 |
| VASP | r2scan+rvv10 (spin) | 500 | Eu2As2O8 | 12.089 | 14 | −181.10125 |  | 0.0091 |
| VASP | r2scan+rvv10 (spin) | 500 | Eu4As4O16 | 12.089 | 20 | −362.19256 |  | 0.0224 |
| VASP | r2scan+rvv10 (spin) | 500 | Eu2As2O8 | 12.089 | 16 | −181.10301 |  | 0.0089 |
| VASP | r2scan+rvv10 (spin) | 600 | Eu2As2O8 | 12.089 | 26 | −181.11252 | −0.092 | 0.0041 |
| VASP | r2scan+rvv10 | 600 | S1H2 | 650.000 | 1 | −14.82476 | −0.001 | 0.0001 |
| VASP | r2scan+rvv10 | 600 | S1H2 | 650.000 | 1 | −14.82476 | −0.001 | 0.0002 |
| VASP | r2scan+rvv10 | 600 | O1H2 | 650.000 | 1 | −15.06426 | −0.002 | 0.0012 |
| VASP | r2scan+rvv10 | 600 | O1H2 | 650.000 | 1 | −15.06427 | −0.002 | 0.0012 |
| VASP | r2scan+rvv10 (spin) | 500 | As8O12 | 16.687 | 10 | −209.26788 |  | 0.1628 |
| VASP | r2scan+rvv10 | 600 | As8O12 | 15.283 | 7 | −209.41393 | −0.100 | 0.0162 |
| VASP | r2scan+rvv10 | 600 | As8O12 | 15.283 | 29 | −209.41317 | −0.094 | 0.0165 |
| VASP | r2scan+rvv10 (spin) | 500 | As8S12 | 26.136 | 6 | −211.59568 |  | 0.0709 |
| VASP | r2scan+rvv10 | 600 | As8S12 | 23.624 | 4 | −211.76056 | 0.011 | 0.0250 |
| VASP | r2scan+rvv10 | 600 | As8S12 | 23.519 | 5 | −211.80862 | −0.002 | 0.0068 |
| VASP | r2scan+rvv10 | 600 | As8S12 | 23.519 | 20 | −211.80919 | 0.050 | 0.0372 |
| VASP | r2scan+rvv10 (spin) | 500 | Eu4S4O16 | 12.831 | 10 | −336.89502 |  | 0.2403 |
| VASP | r2scan+rvv10 (spin) | 600 | Eu4S4O16 | 12.530 | 6 | −337.11529 | −0.083 | 0.0164 |
| VASP | r2scan+rvv10 (spin) | 500 | Eu4S4O16 | 12.530 | 9 | −336.95253 |  | 0.0161 |
| VASP | r2scan+rvv10 (spin) | 500 | Eu4S4O16 | 12.530 | 9 | −336.95559 |  | 0.0166 |
| VASP | r2scan+rvv10 (spin) | 500 | Eu4S4O16 | 12.530 | 9 | −336.95298 |  | 0.0158 |
| VASP | r2scan+rvv10 (spin) | 600 | Eu4S4O16 | 12.530 | 20 | −337.11853 | −0.215 | 0.0165 |
| VASP | r2scan+rvv10 (spin) | 500 | Eu2W2O8 | 13.991 | 8 | −265.07332 |  | 0.2971 |
| VASP | r2scan+rvv10 (spin) | 600 | Eu2W2O8 | 13.793 | 8 | −265.14112 | 0.174 | 0.0081 |
| VASP | r2scan+rvv10 (spin) | 600 | Eu2W2O8 | 13.793 | 24 | −265.14145 | 0.163 | 0.0079 |
| VASP | r2scan+rvv10 (spin) | 500 | Eu2W2O8 | 13.793 | 14 | −265.07451 |  | 0.0308 |
| VASP | r2scan+rvv10 (spin) | 500 | Eu2W2O8 | 13.793 | 14 | −265.09553 |  | 0.0019 |
| VASP | r2scan+rvv10 (spin) | 500 | Eu4W4O16 | 13.793 | 18 | −530.14463 |  | 0.0397 |
| VASP | r2scan+rvv10 (spin) | 500 | Eu2W2O8 | 13.793 | 14 | −265.09478 |  | 0.0019 |
